# The study of a defect in HSE06 for S3: RbCu2BO3

Its self-consistent runs, the preliminary ones and those for corrections included. Energies and band edges depend on the cutoff and k-points, and different programs and functionals share no zero. A gap that is reported also takes in k-points off these meshes
| Program | Functional | Cutoff (eV) | Cell | Å³/atom | k-points | Energy (eV) | Band edges on its mesh (eV) | Pressure (GPa) | Largest force (eV/Å) |
| --- | --- | --- | --- | --- | --- | --- | --- | --- | --- |
| Our DFT code | r2scan+rvv10 | 500 | Rb4Cu8B4O12 | 16.027 | 10 | −73603.62254 | 6.2269 8.0711 | −0.107 | 0.0712 |
| Our DFT code | r2scan+rvv10 | 500 | Rb4Cu8B4O12 | 15.980 | 10 | −73603.62372 | 6.2596 8.1113 | −0.002 | 0.0052 |
| Our DFT code | r2scan+rvv10 | 500 | Rb4Cu8B4O12 | 15.980 | 24 | −73603.62391 | 6.2596 8.1113 | −0.002 | 0.0052 |
| Our DFT code | r2scan (the frozen core as stored) | 500 | Rb4Cu8B4O12 | 15.980 | 10 | −73622.43177 | 6.2857 8.1942 | 0.847 | 0.0668 |
| Our DFT code | r2scan (the frozen core as stored) | 500 | Rb4Cu8B4O12 | 15.980 | 24 | −73622.43195 | 6.2857 8.1942 | 0.847 | 0.0668 |
| Our DFT code | r2scan (the frozen core as stored) | 500 | Rb4Cu8B4O12 | 15.980 | 24 | −73622.43195 | 6.2857 8.1942 |  |  |
| Our DFT code | hse06 (the frozen core as stored) | 500 | Rb4Cu8B4O12 | 15.980 | 8 | −73514.59078 | 5.5895 8.6256 |  |  |
| Our DFT code | r2scan (the frozen core as stored) | 500 | Rb4Cu8B4O12 | 15.980 | 16 | −73622.43195 | 6.2857 8.1942 | 0.847 | 0.0668 |
| VASP | r2scan | 420 | Rb4Cu8B4O12 | 15.980 | 16 | −285.74979 |  | 0.336 | 0.0985 |
| VASP | r2scan+rvv10 | 420 | Rb4Cu8B4O12 | 15.980 | 16 | −279.44955 |  | −0.495 | 0.0786 |
| Our DFT code | r2scan | 500 | Rb4Cu8B4O12 | 15.980 | 10 | −73622.40705 | 6.2876 8.1962 | 0.885 | 0.0534 |
| Our DFT code | r2scan | 500 | Rb4Cu8B4O12 | 15.980 | 24 | −73622.40723 | 6.2876 8.1962 | 0.885 | 0.0534 |
| Our DFT code | r2scan | 500 | Rb4Cu8B4O12 | 15.980 | 10 | −73622.40705 | 6.2876 8.1962 |  |  |
| Our DFT code | r2scan | 500 | Rb4Cu8B4O12 | 15.980 | 23 | −73622.40729 | 6.2877 8.1962 |  |  |

Its other runs
| Program | Run | Functional | Cutoff or basis | Atoms | k-mesh | Charge | Energy (eV) | Levels round the gap (eV) |
| --- | --- | --- | --- | --- | --- | --- | --- | --- |
| VASP | supercell | pbesol | 420 eV | 84 | one point |  | −504.17973 | 0.822 0.940 2.913 3.079 |
| VASP | supercell | pbesol | 420 eV | 84 | one point | -1 | −498.77875 | 0.885 1.089 2.878 3.094 |
| VASP | supercell | pbesol | 420 eV | 84 | one point | +1 | −500.64533 | 0.615 0.710 0.835 2.861 |
| VASP | supercell | pbesol | 420 eV | 84 | one point | +1 | −500.64576 | 0.616 0.710 0.835 2.862 |
| VASP | supercell | pbesol | 420 eV | 84 | one point | +1 | −500.63247 | 0.621 0.710 0.834 2.866 |
| VASP | supercell | pbesol | 420 eV | 84 | one point |  | −499.79202 | 0.751 0.873 2.874 3.066; 0.714 0.809 0.953 2.893 |
| VASP | supercell | pbesol | 420 eV | 84 | one point |  | −499.79253 | 0.752 0.874 2.875 3.067; 0.717 0.810 0.955 2.894 |
| VASP | supercell | r2scan+rvv10 | 420 eV | 84 | one point |  | −838.35301 | 0.782 0.899 3.072 3.244 |
| VASP | supercell | r2scan+rvv10 | 420 eV | 84 | one point | -1 | −833.09180 | 0.811 1.072 3.027 3.254 |
| VASP | supercell | r2scan+rvv10 | 420 eV | 84 | one point | +1 | −834.88632 | 0.569 0.673 0.799 3.018 |
| VASP | supercell | r2scan+rvv10 | 420 eV | 84 | one point |  | −834.08993 | 0.685 0.808 3.023 3.227; 0.691 0.796 0.951 3.055 |
| VASP | supercell distorted for a carrier | pbesol | 420 eV | 84 | one point | -1 | −498.66985 | 1.131 1.319 2.818 3.061 |
| VASP | supercell distorted for a carrier | pbesol | 420 eV | 84 | one point | -1 | −498.63171 | 1.173 1.357 2.813 3.056 |
| VASP | supercell distorted for a carrier | pbesol | 420 eV | 84 | one point | -1 | −498.63119 | 1.173 1.360 2.813 3.054 |
| VASP | supercell distorted for a carrier | pbesol | 420 eV | 84 | one point | -1 | −498.63451 | 1.171 1.355 2.817 3.053 |
| VASP | supercell distorted for a carrier | pbesol | 420 eV | 84 | one point | -1 | −498.63871 | 1.146 1.354 2.812 3.052 |
| VASP | supercell distorted for a carrier | r2scan+rvv10 | 420 eV | 84 | one point | -1 | −832.97505 | 1.006 1.316 2.971 3.224 |
| VASP | supercell | pbesol | 420 eV | 84 | one point | -1 | −498.78271 | 0.889 1.101 2.874 3.095 |
| VASP | supercell | pbesol | 420 eV | 84 | one point |  | −504.17497 | 0.822 0.941 2.905 3.071 |
| VASP | supercell | hse06 | 420 eV | 84 | one point | -1 | −560.31891 | 0.113 0.417 3.536 3.695 |
| VASP | supercell | hse06 | 420 eV | 84 | one point |  | −566.59529 | 0.088 0.220 3.597 3.692 |
| VASP | supercell | hse06 | 420 eV | 84 | one point |  | −560.91308 | 0.057 0.211 3.529 3.695; 0.070 0.214 0.840 3.599 |
